# Self-consistent phonons for S111: KAsPo3

Its self-consistent runs, the preliminary ones and those for corrections included. Energies and band edges depend on the cutoff and k-points, and different programs and functionals share no zero
| Program | Functional | Cutoff (eV) | Cell | Å³/atom | k-points | Energy (eV) | Pressure (GPa) | Largest force (eV/Å) |
| --- | --- | --- | --- | --- | --- | --- | --- | --- |
| Our DFT code | r2scan+rvv10 | 500 | K2As2Po6 | 36.611 | 18 | −114224.56242 | −0.062 | 0.0869 |
| Our DFT code | r2scan+rvv10 | 500 | K2As2Po6 | 36.576 | 62 | −114224.54153 | 0.000 | 0.0007 |
| Our DFT code | r2scan+rvv10 | 500 | K2As2Po6 | 36.585 | 141 | −114224.53540 | −0.001 | 0.0059 |
| Our DFT code | r2scan+rvv10 | 500 | K2As2Po6 | 36.585 | 55 | −114224.53680 | 0.005 | 0.0181 |
| Our DFT code | r2scan+rvv10 | 500 | K8As8Po24 | 37.367 | 14 | −456896.02078 | −0.065 | 2.4351 |
| Our DFT code | r2scan+rvv10 | 500 | K8As8Po24 | 37.367 | 14 | −456896.48504 | −0.327 | 0.8630 |
| Our DFT code | r2scan+rvv10 | 500 | K8As8Po24 | 37.367 | 14 | −456896.31761 | −0.197 | 1.1847 |
| Our DFT code | r2scan+rvv10 | 500 | K8As8Po24 | 37.367 | 14 | −456896.61344 | 0.103 | 1.0673 |
| Our DFT code | r2scan+rvv10 | 500 | K8As8Po24 | 37.367 | 14 | −456896.45821 | −0.095 | 1.3243 |
| Our DFT code | r2scan+rvv10 | 500 | K8As8Po24 | 37.367 | 14 | −456896.16257 | 0.318 | 1.4346 |
| Our DFT code | r2scan+rvv10 | 500 | K8As8Po24 | 37.367 | 14 | −456896.40712 | −0.284 | 1.1989 |
| Our DFT code | r2scan+rvv10 | 500 | K8As8Po24 | 37.367 | 14 | −456896.40809 | 0.267 | 2.0355 |
| Our DFT code | r2scan+rvv10 | 500 | K8As8Po24 | 37.367 | 14 | −456896.28965 | −0.032 | 1.3330 |
| Our DFT code | r2scan+rvv10 | 500 | K8As8Po24 | 37.367 | 14 | −456896.53891 | 0.209 | 1.1764 |
| Our DFT code | r2scan+rvv10 | 500 | K8As8Po24 | 37.367 | 14 | −456896.52793 | 0.129 | 1.7413 |
| Our DFT code | r2scan+rvv10 | 500 | K8As8Po24 | 37.367 | 14 | −456896.89670 | −0.160 | 0.9047 |
| Our DFT code | r2scan+rvv10 | 500 | K8As8Po24 | 37.367 | 14 | −456896.58893 | 0.011 | 2.1271 |
| Our DFT code | r2scan+rvv10 | 500 | K8As8Po24 | 37.367 | 14 | −456896.10464 | −0.110 | 1.3880 |
